# Powder patterns and thermal motion: CaSm5Po4P3, polymorph F2

DFT here is VASP in r²SCAN+rVV10.

The nominal charges in CaSm5Po4P3 are Ca +2, Sm +3, Po -2 and P -3.

Conventional cell of ordering F2-1 at 300 K, from DFT's static cell and PET-MAD's expansion by zero-point and thermal motion together
Polymorph F2 is an ensemble of orderings. Patterns were simulated for ordering F2-1 (P1, 52 atoms) and ordering F2-5 (P1, 52 atoms), which stand for 91% and 9% of its weight at 300 K, each for itself and for any uncalculated orderings that are assigned to it. The drawn pattern is their sum with those weights. Each is a periodic ordering, so disorder within a crystal isn't included. The tables here are for ordering F2-1 alone.
| Space group | a (Å) | b | c | α (°) | β | γ |
| --- | --- | --- | --- | --- | --- | --- |
| P1 | 8.447 | 8.544 | 26.294 | 81.0 | 85.6 | 60.5 |

Its highest X-ray peaks from 2θ = 3.1° to 70°, simulated for a wavelength of 1.5406 Å and lines 0.12° wide, each given by the reflection that adds the most at its top
| h k l | d (Å) | 2θ (°) | Peak's height (highest = 100) |
| --- | --- | --- | --- |
| 0 0 1 | 25.971 | 3.40 | 100 |
| 2 2 −2 | 3.384 | 26.31 | 51 |
| 2 0 −4 | 3.200 | 27.85 | 50 |
| 2 0 5 | 3.001 | 29.75 | 55 |
| −2 2 1 | 2.141 | 42.17 | 38 |
| 2 4 2 | 2.136 | 42.29 | 40 |

Mean square displacements in ordering F2-1 at 300 K, in PET-MAD (Å²)
| P | Ca | Sm | Po |
| --- | --- | --- | --- |
| 0.0102 | 0.0116 | 0.0124 | 0.0156 |

Limits and warnings
Texture, absorption, anomalous scattering and diffuse scattering are left out.
The peaks' angles have no error bar, since PET-MAD's relaxed structure is too far from DFT's for their lines to be compared.
Each ordering is periodic, so lines that come only from its order would be weaker, broader or absent in a disordered sample.
For these phonons DFT's structure of ordering F2-1 was relaxed afresh in PET-MAD, which changed it by −8.2% in volume and up to 0.68 Å in an atom's place. Only the thermal motion and expansion come from the result, which can differ from the search's structure too.
For these phonons DFT's structure of ordering F2-5 was relaxed afresh in PET-MAD, which changed it by −8.6% in volume and up to 0.70 Å in an atom's place. Only the thermal motion and expansion come from the result, which can differ from the search's structure too.
In ordering F2-1 44% of the rms force at 600 K isn't harmonic, so its values at that temperature and above are rough.
In ordering F2-5 41% of the rms force at 600 K isn't harmonic, so its values at that temperature and above are rough.
No separate long-range electric term is added to the phonons, so the splitting of longitudinal from transverse optical modes is missing at Γ and rough near it.
No neutron scattering length is tabulated for Po in pymatgen, so there is no neutron pattern.

Potential
The potential here is PET-MAD (pet-mad-s v1.6.0), an open one that learned r²SCAN and covers these elements. It has no spin–orbit coupling, and no bar covers that. Po is given a mass of 208.98, and the heat and damage of radioactive decay are left out.
